# Thermal expansion and heat capacity: Zn4HI7, polymorph S2

The nominal charges in Zn4HI7 are Zn +2, H -1 and I -1.

Thermal expansion and heat capacity of polymorph S2, from harmonic phonons in the learned potential
| At 300 K | Value | Error bar | The bar covers |
| --- | --- | --- | --- |
| Volume expansion, first order (10⁻⁶/K) | 64.0 | ±1.4 | supercell, mesh and strain; the two theories |
| Volume expansion, quasi-harmonic over volume (10⁻⁶/K) | 64.9 | ±1.1 | the two theories; the fit's range |
| Grüneisen parameter, αBV/Cv | 0.85 | ±0.02 | supercell, mesh and strain; the two theories |
| Cp (J/(K mol of atoms)) | 23.21 | ±0.02 | supercell, mesh and strain; the expansion's bar |
| Vibrational entropy (J/(K mol of atoms)) | 44.47 | ±0.06 | supercell, mesh and strain |
| Static bulk modulus (GPa) | 15.6 | ±0.1 | supercell, mesh and strain |
| Bulk modulus, quasi-harmonic over volume (GPa) | 13.7 | ±0.1 | the fit's range |
| Cp (J/(g K)) | 0.242 | ±0.001 | supercell, mesh and strain; the expansion's bar |
| Debye temperature of the hot limit, from the mean square frequency (K) | 695 | not calculated | nothing |

Linear expansion of S2 at 300 K, to first order (10⁻⁶/K)
| Run | Along a | Along b | Along c | Least principal value | Middle | Greatest |
| --- | --- | --- | --- | --- | --- | --- |
| Main | 11.1 | 15.8 | 37.0 | 11.1 | 15.8 | 37.1 |
| Repeated with other settings | 10.6 | 15.7 | 38.5 | 10.6 | 15.7 | 38.6 |

Against temperature
| T (K) | Volume expansion, first order (10⁻⁶/K) | Volume expansion, quasi-harmonic over volume (10⁻⁶/K) | Cp, first order (J/(g K)) | Bulk modulus, quasi-harmonic over volume (GPa) |
| --- | --- | --- | --- | --- |
| 100 | 56.2 | 55.2 | 0.195 | 14.9 |
| 200 | 62.5 | 62.4 | 0.231 | 14.3 |
| 300 | 64.0 | 64.9 | 0.242 | 13.7 |
| 400 | 64.6 | 66.6 | 0.248 | 13.2 |
| 600 | 65.2 | none | 0.257 | none |

Sources of the error bar on the first-order volume expansion of S2, added in quadrature
| Source | Arithmetic | Change (10⁻⁶/K) |
| --- | --- | --- |
| supercell, mesh and strain | 64.94 − 63.97 | 0.97 |
| the two theories | 64.91 − 63.97 | 0.94 |

Limits and warnings
No bar covers anharmonicity beyond the quasi-harmonic level or the functional's error.
With the force constants interpolated between the supercell's own wave vectors, S2 has imaginary modes down to 0.16i THz, which are left out of any sum that meets them. At q = (−1/5, 0, −1/5) in the conventional cell's reciprocal axes, interpolation gives 0.16i THz, and a supercell that holds that wave vector gives 0.43 THz. So that mode is an artefact of the interpolation.
In S2 43% of the rms force at 600 K isn't harmonic, so its values at that temperature and above are rough.
No separate long-range electric term is added to the phonons, so the splitting of longitudinal from transverse optical modes is missing at Γ and rough near it.
Values above room temperature assume that the phase survives.

Wall time and hardware
The relaxation and the phonons at rest, under strain and at each volume, with their tests, in the learned potential, for S2 (24 atoms in the cell): 13 s on one H100 and 20 CPU cores, both shared with up to five other calculations.

Further known sources of error: the form of the fit or interpolation.
